# Phonons of S1 in DFT: Tl2GaRhF6

Calculated with VASP (r²SCAN+rVV10) and phonopy.

## The displacements

| Run | Atom | Displacement (Å) | Energy above the undisplaced cell (meV) | Restoring force over displacement (eV/Å²) | Electronic steps |
| --- | --- | --- | --- | --- | --- |
| 1 | F 1 | −0.0200 −0.0000 0.0001 | 0.92 | 5.711 | 16 |
| 2 | F 1 | 0.0019 0.0053 −0.0192 | 1.51 | 6.936 | 18 |
| 3 | F 1 | −0.0085 −0.0181 −0.0000 | 1.39 | 7.577 | 16 |
| 4 | F 5 | −0.0200 −0.0000 0.0001 | 1.49 | 6.217 | 16 |
| 5 | F 5 | 0.0019 0.0053 −0.0192 | 1.09 | 5.462 | 16 |
| 6 | F 5 | −0.0085 −0.0181 −0.0000 | 0.83 | 5.340 | 16 |
| 7 | F 9 | −0.0200 −0.0000 0.0001 | 1.05 | 3.288 | 20 |
| 8 | F 9 | 0.0019 0.0053 −0.0192 | 2.73 | 14.218 | 18 |
| 9 | F 9 | −0.0085 −0.0181 −0.0000 | 1.67 | 7.037 | 19 |
| 10 | F 13 | −0.0200 −0.0000 0.0001 | 0.58 | 3.038 | 16 |
| 11 | F 13 | 0.0019 0.0053 −0.0192 | 0.84 | 6.389 | 18 |
| 12 | F 13 | −0.0085 −0.0181 −0.0000 | 1.47 | 6.967 | 18 |
| 13 | F 17 | −0.0200 −0.0000 0.0001 | 2.28 | 11.770 | 18 |
| 14 | F 17 | 0.0019 0.0053 −0.0192 | 0.92 | 4.149 | 18 |
| 15 | F 17 | −0.0085 −0.0181 −0.0000 | 2.21 | 11.948 | 20 |
| 16 | F 21 | −0.0200 −0.0000 0.0001 | 2.30 | 9.260 | 19 |
| 17 | F 21 | 0.0019 0.0053 −0.0192 | 1.31 | 6.450 | 18 |
| 18 | F 21 | −0.0085 −0.0181 −0.0000 | 1.58 | 6.507 | 20 |
| 19 | F 25 | −0.0200 −0.0000 0.0001 | 1.46 | 5.022 | 18 |
| 20 | F 25 | 0.0019 0.0053 −0.0192 | 1.01 | 6.323 | 21 |
| 21 | F 25 | −0.0085 −0.0181 −0.0000 | 1.86 | 7.681 | 20 |
| 22 | F 29 | −0.0200 −0.0000 0.0001 | 2.32 | 9.439 | 16 |
| 23 | F 29 | 0.0019 0.0053 −0.0192 | 1.36 | 6.519 | 18 |
| 24 | F 29 | −0.0085 −0.0181 −0.0000 | 1.18 | 4.993 | 18 |
| 25 | F 33 | −0.0200 −0.0000 0.0001 | 0.35 | 2.748 | 16 |
| 26 | F 33 | 0.0019 0.0053 −0.0192 | 2.36 | 13.015 | 18 |
| 27 | F 33 | −0.0085 −0.0181 −0.0000 | 1.71 | 7.185 | 18 |
| 28 | F 37 | −0.0200 −0.0000 0.0001 | 0.88 | 4.945 | 16 |
| 29 | F 37 | 0.0019 0.0053 −0.0192 | 1.59 | 6.950 | 18 |
| 30 | F 37 | −0.0085 −0.0181 −0.0000 | 1.29 | 7.079 | 20 |
| 31 | F 41 | −0.0200 −0.0000 0.0001 | 2.73 | 12.998 | 18 |
| 32 | F 41 | 0.0019 0.0053 −0.0192 | 0.61 | 3.955 | 16 |
| 33 | F 41 | −0.0085 −0.0181 −0.0000 | 2.29 | 10.676 | 19 |
| 34 | F 45 | −0.0200 −0.0000 0.0001 | 0.84 | 3.350 | 16 |
| 35 | F 45 | 0.0019 0.0053 −0.0192 | 0.70 | 4.618 | 18 |
| 36 | F 45 | −0.0085 −0.0181 −0.0000 | 1.25 | 6.684 | 18 |
| 37 | Ga 49 | −0.0200 −0.0000 0.0001 | 5.05 | 25.702 | 16 |
| 38 | Ga 49 | 0.0019 0.0053 −0.0192 | 3.65 | 17.788 | 18 |
| 39 | Ga 49 | −0.0085 −0.0181 −0.0000 | 4.87 | 24.427 | 18 |
| 40 | Ga 51 | −0.0200 −0.0000 0.0001 | 4.08 | 19.939 | 20 |
| 41 | Ga 51 | 0.0019 0.0053 −0.0192 | 4.24 | 21.466 | 19 |
| 42 | Ga 51 | −0.0085 −0.0181 −0.0000 | 4.69 | 23.051 | 20 |
| 43 | Ga 53 | −0.0200 −0.0000 0.0001 | 5.09 | 25.750 | 19 |
| 44 | Ga 53 | 0.0019 0.0053 −0.0192 | 4.28 | 20.595 | 20 |
| 45 | Ga 53 | −0.0085 −0.0181 −0.0000 | 4.89 | 24.699 | 15 |
| 46 | Ga 55 | −0.0200 −0.0000 0.0001 | 4.48 | 22.268 | 18 |
| 47 | Ga 55 | 0.0019 0.0053 −0.0192 | 3.85 | 19.529 | 25 |
| 48 | Ga 55 | −0.0085 −0.0181 −0.0000 | 4.16 | 20.518 | 18 |
| 49 | Rh 57 | −0.0200 −0.0000 0.0001 | 2.99 | 13.953 | 20 |
| 50 | Rh 57 | 0.0019 0.0053 −0.0192 | 4.60 | 20.289 | 18 |
| 51 | Rh 57 | −0.0085 −0.0181 −0.0000 | 3.68 | 20.043 | 20 |
| 52 | Rh 61 | −0.0200 −0.0000 0.0001 | 3.19 | 14.290 | 16 |
| 53 | Rh 61 | 0.0019 0.0053 −0.0192 | 4.25 | 18.232 | 20 |
| 54 | Rh 61 | −0.0085 −0.0181 −0.0000 | 2.95 | 17.111 | 16 |
| 55 | Tl 65 | −0.0200 −0.0000 0.0001 | 0.54 | 2.453 | 18 |
| 56 | Tl 65 | 0.0019 0.0053 −0.0192 | 0.58 | 2.534 | 19 |
| 57 | Tl 65 | −0.0085 −0.0181 −0.0000 | 0.58 | 2.740 | 18 |
| 58 | Tl 69 | −0.0200 −0.0000 0.0001 | 0.78 | 3.440 | 18 |
| 59 | Tl 69 | 0.0019 0.0053 −0.0192 | 0.39 | 2.168 | 17 |
| 60 | Tl 69 | −0.0085 −0.0181 −0.0000 | 0.71 | 3.187 | 19 |
| 61 | Tl 71 | −0.0200 −0.0000 0.0001 | 2.96 | 14.476 | 19 |
| 62 | Tl 71 | 0.0019 0.0053 −0.0192 | 1.44 | 7.007 | 16 |
| 63 | Tl 71 | −0.0085 −0.0181 −0.0000 | 2.36 | 10.992 | 25 |
| 64 | Tl 73 | −0.0200 −0.0000 0.0001 | 0.63 | 2.544 | 18 |
| 65 | Tl 73 | 0.0019 0.0053 −0.0192 | 0.66 | 3.907 | 19 |
| 66 | Tl 73 | −0.0085 −0.0181 −0.0000 | 0.73 | 3.100 | 21 |
| 67 | F 1 | 0.0200 0.0000 −0.0001 | 1.45 | 5.596 | 20 |
| 68 | F 1 | −0.0019 −0.0053 0.0192 | 1.32 | 6.666 | 16 |
| 69 | F 1 | 0.0085 0.0181 0.0000 | 1.76 | 7.565 | 20 |
| 70 | F 5 | 0.0200 0.0000 −0.0001 | 1.17 | 6.511 | 19 |
| 71 | F 5 | −0.0019 −0.0053 0.0192 | 1.24 | 5.594 | 20 |
| 72 | F 5 | 0.0085 0.0181 0.0000 | 1.42 | 5.419 | 16 |
| 73 | F 9 | 0.0200 0.0000 −0.0001 | 0.37 | 3.214 | 16 |
| 74 | F 9 | −0.0019 −0.0053 0.0192 | 2.90 | 13.222 | 20 |
| 75 | F 9 | 0.0085 0.0181 0.0000 | 1.32 | 7.248 | 18 |
| 76 | F 13 | 0.0200 0.0000 −0.0001 | 0.73 | 3.094 | 16 |
| 77 | F 13 | −0.0019 −0.0053 0.0192 | 1.78 | 6.173 | 16 |
| 78 | F 13 | 0.0085 0.0181 0.0000 | 1.39 | 6.698 | 18 |
| 79 | F 17 | 0.0200 0.0000 −0.0001 | 2.35 | 10.829 | 16 |
| 80 | F 17 | −0.0019 −0.0053 0.0192 | 0.87 | 4.165 | 19 |
| 81 | F 17 | 0.0085 0.0181 0.0000 | 2.55 | 11.225 | 19 |
| 82 | F 21 | 0.0200 0.0000 −0.0001 | 1.70 | 10.032 | 19 |
| 83 | F 21 | −0.0019 −0.0053 0.0192 | 1.36 | 6.338 | 16 |
| 84 | F 21 | 0.0085 0.0181 0.0000 | 1.19 | 6.797 | 16 |
| 85 | F 25 | 0.0200 0.0000 −0.0001 | 0.66 | 4.955 | 18 |
| 86 | F 25 | −0.0019 −0.0053 0.0192 | 1.60 | 6.123 | 18 |
| 87 | F 25 | 0.0085 0.0181 0.0000 | 1.36 | 7.764 | 20 |
| 88 | F 29 | 0.0200 0.0000 −0.0001 | 1.72 | 10.161 | 20 |
| 89 | F 29 | −0.0019 −0.0053 0.0192 | 1.34 | 6.352 | 18 |
| 90 | F 29 | 0.0085 0.0181 0.0000 | 0.92 | 4.953 | 16 |
| 91 | F 33 | 0.0200 0.0000 −0.0001 | 0.85 | 2.732 | 19 |
| 92 | F 33 | −0.0019 −0.0053 0.0192 | 2.76 | 12.083 | 16 |
| 93 | F 33 | 0.0085 0.0181 0.0000 | 1.32 | 7.395 | 20 |
| 94 | F 37 | 0.0200 0.0000 −0.0001 | 1.18 | 4.825 | 18 |
| 95 | F 37 | −0.0019 −0.0053 0.0192 | 1.42 | 7.483 | 20 |
| 96 | F 37 | 0.0085 0.0181 0.0000 | 1.57 | 6.611 | 18 |
| 97 | F 41 | 0.0200 0.0000 −0.0001 | 2.38 | 11.909 | 20 |
| 98 | F 41 | −0.0019 −0.0053 0.0192 | 1.07 | 3.856 | 20 |
| 99 | F 41 | 0.0085 0.0181 0.0000 | 1.95 | 9.871 | 20 |
| 100 | F 45 | 0.0200 0.0000 −0.0001 | 0.63 | 3.436 | 19 |
| 101 | F 45 | −0.0019 −0.0053 0.0192 | 1.24 | 4.499 | 20 |
| 102 | F 45 | 0.0085 0.0181 0.0000 | 1.47 | 6.403 | 16 |
| 103 | Rh 57 | 0.0200 0.0000 −0.0001 | 2.75 | 14.210 | 16 |
| 104 | Rh 57 | −0.0019 −0.0053 0.0192 | 3.67 | 20.522 | 18 |
| 105 | Rh 57 | 0.0085 0.0181 0.0000 | 4.40 | 19.830 | 16 |
| 106 | Rh 61 | 0.0200 0.0000 −0.0001 | 2.75 | 14.870 | 16 |
| 107 | Rh 61 | −0.0019 −0.0053 0.0192 | 3.21 | 18.436 | 16 |
| 108 | Rh 61 | 0.0085 0.0181 0.0000 | 4.01 | 17.117 | 20 |
| 109 | Tl 65 | 0.0200 0.0000 −0.0001 | 0.58 | 2.485 | 19 |
| 110 | Tl 65 | −0.0019 −0.0053 0.0192 | 0.55 | 2.483 | 18 |
| 111 | Tl 65 | 0.0085 0.0181 0.0000 | 0.64 | 2.699 | 20 |
| 112 | Tl 69 | 0.0200 0.0000 −0.0001 | 0.73 | 3.523 | 20 |
| 113 | Tl 69 | −0.0019 −0.0053 0.0192 | 0.62 | 2.150 | 20 |
| 114 | Tl 69 | 0.0085 0.0181 0.0000 | 0.71 | 3.293 | 20 |
| 115 | Tl 71 | 0.0200 0.0000 −0.0001 | 2.99 | 14.629 | 18 |
| 116 | Tl 71 | −0.0019 −0.0053 0.0192 | 1.49 | 7.065 | 16 |
| 117 | Tl 71 | 0.0085 0.0181 0.0000 | 2.14 | 10.882 | 16 |
| 118 | Tl 73 | 0.0200 0.0000 −0.0001 | 0.49 | 2.461 | 18 |
| 119 | Tl 73 | −0.0019 −0.0053 0.0192 | 1.01 | 3.783 | 28 |
| 120 | Tl 73 | 0.0085 0.0181 0.0000 | 0.64 | 3.100 | 20 |
| 121 | Ga 49 | 0.0200 0.0000 −0.0001 | 5.05 | 25.704 | 19 |
| 122 | Ga 49 | −0.0019 −0.0053 0.0192 | 3.66 | 17.791 | 20 |
| 123 | Ga 49 | 0.0085 0.0181 0.0000 | 4.88 | 24.424 | 18 |
| 124 | Ga 51 | 0.0200 0.0000 −0.0001 | 4.09 | 19.939 | 18 |
| 125 | Ga 51 | −0.0019 −0.0053 0.0192 | 4.24 | 21.462 | 20 |
| 126 | Ga 51 | 0.0085 0.0181 0.0000 | 4.71 | 23.052 | 18 |
| 127 | Ga 53 | 0.0200 0.0000 −0.0001 | 5.09 | 25.751 | 20 |
| 128 | Ga 53 | −0.0019 −0.0053 0.0192 | 4.29 | 20.596 | 20 |
| 129 | Ga 53 | 0.0085 0.0181 0.0000 | 4.93 | 24.700 | 18 |
| 130 | Ga 55 | 0.0200 0.0000 −0.0001 | 4.47 | 22.263 | 16 |
| 131 | Ga 55 | −0.0019 −0.0053 0.0192 | 3.84 | 19.529 | 21 |
| 132 | Ga 55 | 0.0085 0.0181 0.0000 | 4.16 | 20.521 | 20 |

## The run that the report quotes

```
DAV:  14    -0.141685523156E+04    0.11896E-03   -0.42318E-05 10032   0.215E-02    0.155E-02
DAV:  15    -0.141685524507E+04   -0.13511E-04   -0.14950E-05  7384   0.138E-02    0.849E-03
DAV:  16    -0.141685525963E+04   -0.14559E-04   -0.65770E-06  6552   0.896E-03    0.648E-03
DAV:  17    -0.141685523955E+04    0.20077E-04   -0.25956E-06  5968   0.683E-03    0.216E-03
DAV:  18    -0.141685524872E+04   -0.91687E-05   -0.10721E-06  5600   0.512E-03    0.342E-03
DAV:  19    -0.141685524148E+04    0.72378E-05   -0.78936E-07  5568   0.433E-03    0.149E-03
DAV:  20    -0.141685523990E+04    0.15769E-05   -0.63138E-07  5552   0.403E-03
   1 F= -.14168552E+04 E0= -.14168552E+04  d E =-.666005E-34
```

```
  FREE ENERGIE OF THE ION-ELECTRON SYSTEM (eV)
  ---------------------------------------------------
  free  energy   TOTEN  =     -1416.85523990 eV

  energy  without entropy=    -1416.85523990  energy(sigma->0) =    -1416.85523990
 POSITION                                       TOTAL-FORCE (eV/Angst)
 -----------------------------------------------------------------------------------
     -3.59269     -5.27730     -5.68600        -0.013936     -0.002390      0.002181
     -9.14517     -5.28976     -5.67089        -0.015971     -0.000537      0.002372
    -11.31148     -2.18122     -5.02538         0.015415      0.001086     -0.001575
     -5.75900     -2.16876     -5.04048         0.013435      0.003209     -0.001141
    -10.84824     -7.51674     -6.31914         0.006953     -0.023623     -0.007013
     -5.29575     -7.50428     -6.33425         0.013512     -0.020142     -0.005373
     -4.05593      0.05822     -4.39223        -0.013621      0.020362      0.005486
     -9.60841      0.04576     -4.37712        -0.006776      0.023779      0.007145
    -14.92791     -7.84383     -8.83254         0.032060      0.005955     -0.009275
     -9.37543     -7.83137     -8.84764         0.012167      0.002745     -0.008516
      0.02374      0.38531     -1.87884        -0.000541     -0.000619      0.008272
     -5.52874      0.37285     -1.86373        -0.020344     -0.003459      0.007267
     -4.02635     -7.77017     -3.92327        -0.001635     -0.000311     -0.026377
     -9.57883     -7.78262     -3.90816        -0.007103      0.001545     -0.029013
    -10.87782      0.31165     -6.78811         0.006443     -0.001668      0.028446
     -5.32533      0.32410     -6.80321         0.001055      0.000262      0.025889
     -3.12317     -2.82330     -4.93312        -0.010607     -0.013035     -0.003684
     -8.67565     -2.83576     -4.91801        -0.008473     -0.010818     -0.001687
    -11.78100     -4.63522     -5.77826         0.007350      0.010021      0.000934
     -6.22851     -4.62276     -5.79336         0.009308      0.012379      0.003025
     -1.06232      0.84135     -4.55861         0.022006      0.002888     -0.000305
     -6.61480      0.82889     -4.54351         0.017482      0.005495      0.000472
    -13.84185     -8.29987     -6.15276        -0.018235     -0.006156      0.001524
     -8.28936     -8.28741     -6.16786        -0.023103     -0.003450      0.002215
     -4.64700     -1.67673     -0.28707         0.014496      0.006781     -0.013219
    -10.19948     -1.68919     -0.27196         0.065270     -0.038618     -0.012074
    -10.25717     -5.78179    -10.42430        -0.022565     -0.008003      0.010420
     -4.70469     -5.76933    -10.43941         0.027548     -0.049984      0.012213
     -4.07574     -4.48889     -0.66989         0.020508     -0.002520      0.002189
     -9.62822     -4.50135     -0.65479         0.019930     -0.002810      0.003110
    -10.82842     -2.96963    -10.04148        -0.020288      0.003427     -0.003082
     -5.27594     -2.95717    -10.05659        -0.020894      0.003204     -0.002103
    -10.43011     -4.23226     -3.49057        -0.011499      0.020228     -0.008840
     -4.87763     -4.21980     -3.50567        -0.011910      0.017872     -0.012741
     -4.47406     -3.22626     -7.22080         0.011978     -0.015052      0.016519
    -10.02654     -3.23872     -7.20570         0.011624     -0.017594      0.012570
    -12.49964     -4.08912     -1.11480        -0.008314     -0.010415      0.004925
     -6.94716     -4.07666     -1.12991        -0.010117     -0.006629      0.005592
     -2.40453     -3.36940     -9.59657         0.009801      0.005247     -0.006462
     -7.95701     -3.38186     -9.58146         0.008009      0.009039     -0.005855
    -13.28119     -6.59458    -10.51027         0.192363      0.095246      0.012262
     -7.72871     -6.58212    -10.52538        -0.006471      0.003486     -0.010615
     -1.62297     -0.86394     -0.20110         0.167509      0.076978      0.030493
     -7.17546     -0.87640     -0.18600        -0.010190     -0.001330      0.010883
     -1.31834     -0.91811     -9.38400         0.006525     -0.017166     -0.019223
     -6.87082     -0.93057     -9.36890         0.004226     -0.010021     -0.018178
    -13.58583     -6.54041     -1.32737        -0.004719      0.008970      0.018708
     -8.03334     -6.52795     -1.34247        -0.007093      0.016098      0.019723
     -4.67584     -3.72303     -5.36324         0.000750      0.000476     -0.001567
    -10.22832     -3.73549     -5.34813         0.000715      0.000465     -0.001603
      0.54201      1.47545     -5.36679        -0.003546     -0.000294     -0.002711
     -5.01047      1.46300     -5.35168         0.004954      0.001384      0.001640
    -11.08496     -0.02487      0.03016        -0.514885     -0.077970     -0.016486
     -5.55248     -0.01246      0.01511         0.017587      0.000977      0.001289
     -2.44161     -5.19226     -0.00401         0.000149      0.007163      0.001475
     -7.99409     -5.20471      0.01110         0.002257     -0.005089     -0.000653
     -3.61722     -6.43379     -7.35488         0.005551     -0.026998      0.016419
     -9.16970     -6.44625     -7.33978         0.007421     -0.023378      0.018539
    -11.28695     -1.02473     -3.35649        -0.006805      0.021405     -0.021642
     -5.73447     -1.01227     -3.37160        -0.004971      0.024763     -0.019792
     -4.75478     -2.86127     -1.96943         0.012179     -0.035881      0.020839
    -10.30726     -2.87373     -1.95433         0.009016     -0.044038      0.003788
    -10.14939     -4.59725     -8.74194        -0.013117      0.034505     -0.017909
     -4.59691     -4.58479     -8.75705        -0.016212      0.026279     -0.035089
     -1.63564      1.65703     -8.60979         0.011652      0.006570     -0.024537
     -7.18812      1.64457     -8.59469         0.010282     -0.008393      0.015013
    -13.26853     -9.11555     -2.10158         0.012978      0.007935     -0.025773
     -7.71605     -9.10309     -2.11668         0.011384     -0.007104      0.013804
    -10.65779     -6.66697     -1.65020         0.004413     -0.000396     -0.005954
     -5.10530     -6.65451     -1.66531        -0.003805     -0.001930     -0.003993
    -12.53807     -5.34669     -8.16713         0.005714      0.014567      0.015491
     -6.98559     -5.33423     -8.18224         0.003761      0.002226     -0.005038
    -12.67105     -6.58628     -4.42812         0.002761      0.000795     -0.010113
     -7.11856     -6.57382     -4.44323         0.003085     -0.001060     -0.008334
     -2.23312     -0.87224     -6.28325        -0.003648      0.001001      0.007619
     -7.78560     -0.88470     -6.26815        -0.003209     -0.000816      0.009484
     -4.24638     -0.79155     -9.06117         0.000701      0.000092      0.006047
     -9.79886     -0.80401     -9.04606        -0.007455     -0.001325      0.007897
     -2.36610     -2.11184     -2.54424         0.004740      0.003210      0.016989
     -7.91858     -2.12429     -2.52914         0.003035     -0.009093     -0.003627
 -----------------------------------------------------------------------------------
    total drift:                                0.007552      0.000963      0.000245
```

## Frequencies at the wave vectors that the supercell holds, in THz

(0.500, 0.500, 0.000): 0.78 0.81 0.90 0.94 1.06 1.07 1.12 1.17 1.23 1.33 1.37 1.47 1.57 1.60 1.66 1.76 1.80 1.84 1.88 1.98 2.02 2.14 2.17 2.18 2.36 2.49 2.58 2.59 2.65 2.65 2.80 3.08 3.15 3.24 3.30 3.42 3.44 3.56 3.67 3.75 3.86 3.99 4.18 4.18 4.41 4.46 4.69 4.73 5.10 5.15 5.31 5.31 5.37 5.59 5.66 5.73 5.78 5.88 6.11 6.28 6.48 6.67 6.69 6.82 6.83 7.03 7.19 7.22 7.26 7.39 7.46 7.61 7.66 7.70 7.77 7.93 7.96 8.03 8.04 8.07 8.15 8.25 8.35 8.52 8.90 8.94 9.38 9.59 9.62 9.81 10.09 10.30 10.43 10.63 10.92 10.92 11.03 11.13 11.43 11.69 11.96 12.64 12.70 12.71 13.54 13.74 13.90 14.10 14.25 14.70 14.91 15.24 15.34 15.37 15.39 15.95 16.44 16.46 16.94 17.14
